# A comparison of methods: SrCuHg3Au2I12 (part 2 of 2)

The nominal charges in SrCuHg3Au2I12 are Sr +2, Cu +2, Hg +2, Au +1 and I -1.

VASP's OUTCAR for polymorph S65, relaxed in r2SCAN+rVV10
  FREE ENERGIE OF THE ION-ELECTRON SYSTEM (eV)
  ---------------------------------------------------
  free  energy   TOTEN  =     -1152.02887835 eV
  energy  without entropy=    -1152.02887835  energy(sigma->0) =    -1152.02887835
  in kB      -3.91905    -0.89025    -0.78995     0.05091    -0.09278    -0.06249
  external pressure =       -1.87 kB  Pullay stress =        0.00 kB
 VOLUME and BASIS-vectors are now :
 -----------------------------------------------------------------------------
  energy-cutoff  :      600.00
  volume of cell :     1494.71
      direct lattice vectors                 reciprocal lattice vectors
     4.402084318 -0.008772407  0.002199616     0.227172349  0.009353578  0.022830388
    -0.667586757 16.276902227 -0.025843613     0.000114459  0.061466965  0.016072298
    -1.872845466 -5.453557680 20.869947007    -0.000023801  0.000075130  0.047933286
  length of vectors
     4.402093608 16.290607296 21.651871272     0.228508188  0.063533610  0.047933351

VASP's OUTCAR for polymorph S95, relaxed in r2SCAN+D3(BJ)
  FREE ENERGIE OF THE ION-ELECTRON SYSTEM (eV)
  ---------------------------------------------------
  free  energy   TOTEN  =     -1170.52140427 eV
  energy  without entropy=    -1170.52140427  energy(sigma->0) =    -1170.52140427
 Edisp (eV)   -5.42749
  in kB      -3.31993    -0.74022    -0.53456     0.01605     0.03817    -0.02733
  external pressure =       -1.53 kB  Pullay stress =        0.00 kB
 VOLUME and BASIS-vectors are now :
 -----------------------------------------------------------------------------
  energy-cutoff  :      600.00
  volume of cell :     1493.47
      direct lattice vectors                 reciprocal lattice vectors
     4.458465628 -0.024511030  0.001377500     0.224164497 -0.023991487 -0.012893522
     1.685299311 15.736679349  0.018453948     0.000352357  0.063520015 -0.010184176
     1.588055375  3.402711064 21.278091004    -0.000014818 -0.000053536  0.047006364
  length of vectors
     4.458533217 15.826675306 21.606885922     0.225813100  0.064332215  0.047006397

VASP's OUTCAR for polymorph S95, relaxed in r2SCAN+D4
  FREE ENERGIE OF THE ION-ELECTRON SYSTEM (eV)
  ---------------------------------------------------
  free  energy   TOTEN  =     -1169.34868854 eV
  energy  without entropy=    -1169.34868854  energy(sigma->0) =    -1169.34868854
  Edisp (eV):   -4.21487
  in kB      -2.64917    -0.18887     0.09533     0.07046     0.04121     0.00846
  external pressure =       -0.91 kB  Pullay stress =        0.00 kB
 VOLUME and BASIS-vectors are now :
 -----------------------------------------------------------------------------
  energy-cutoff  :      600.00
  volume of cell :     1506.74
      direct lattice vectors                 reciprocal lattice vectors
     4.468408664 -0.031673319  0.003343411     0.223636327 -0.023514864 -0.012949230
     1.663793502 15.806506207  0.030644286     0.000455879  0.063236894 -0.010208827
     1.595534128  3.431099867 21.324630321    -0.000035718 -0.000087187  0.046910831
  length of vectors
     4.468522168 15.893860021 21.657747661     0.225241733  0.064057261  0.046910926

VASP's OUTCAR for polymorph S95, relaxed in r2SCAN+rVV10
  FREE ENERGIE OF THE ION-ELECTRON SYSTEM (eV)
  ---------------------------------------------------
  free  energy   TOTEN  =     -1151.98138033 eV
  energy  without entropy=    -1151.98138033  energy(sigma->0) =    -1151.98138033
  in kB      -3.19305    -0.41151     0.07997    -0.02821     0.10339    -0.09311
  external pressure =       -1.17 kB  Pullay stress =        0.00 kB
 VOLUME and BASIS-vectors are now :
 -----------------------------------------------------------------------------
  energy-cutoff  :      600.00
  volume of cell :     1470.93
      direct lattice vectors                 reciprocal lattice vectors
     4.425386160 -0.000345902  0.006195794     0.225984619 -0.025310205 -0.012582995
     1.760537891 15.730029424 -0.021917589     0.000019360  0.063556182 -0.010279401
     1.559037682  3.416587186 21.127244280    -0.000066252  0.000073356  0.047325276
  length of vectors
     4.425390511 15.828259530 21.458427653     0.227745442  0.064382100  0.047325379

VASP's OUTCAR for polymorph S52, relaxed in r2SCAN+D3(BJ)
  FREE ENERGIE OF THE ION-ELECTRON SYSTEM (eV)
  ---------------------------------------------------
  free  energy   TOTEN  =     -1170.53395069 eV
  energy  without entropy=    -1170.53395069  energy(sigma->0) =    -1170.53395069
 Edisp (eV)   -5.50779
  in kB      -3.97989    -1.27068    -0.85089     0.07183    -0.10111     0.03128
  external pressure =       -2.03 kB  Pullay stress =        0.00 kB
 VOLUME and BASIS-vectors are now :
 -----------------------------------------------------------------------------
  energy-cutoff  :      600.00
  volume of cell :     1473.62
      direct lattice vectors                 reciprocal lattice vectors
     4.423078142 -0.008421662 -0.013588448     0.226193351  0.025030446  0.019138904
    -1.857667195 16.756524354  0.040163882     0.000161151  0.059659007  0.015480443
    -1.111586585 -5.155430851 19.879729011     0.000154285 -0.000103423  0.050284303
  length of vectors
     4.423107032 16.859230379 20.567394525     0.228377435  0.061634952  0.050284646

VASP's OUTCAR for polymorph S52, relaxed in r2SCAN+D4
  FREE ENERGIE OF THE ION-ELECTRON SYSTEM (eV)
  ---------------------------------------------------
  free  energy   TOTEN  =     -1169.34417027 eV
  energy  without entropy=    -1169.34417027  energy(sigma->0) =    -1169.34417027
  Edisp (eV):   -4.28137
  in kB      -1.86460     0.76885     1.23666     0.07949     0.00590     0.05428
  external pressure =        0.05 kB  Pullay stress =        0.00 kB
 VOLUME and BASIS-vectors are now :
 -----------------------------------------------------------------------------
  energy-cutoff  :      600.00
  volume of cell :     1483.83
      direct lattice vectors                 reciprocal lattice vectors
     4.425317359 -0.011530262 -0.021102222     0.226130915  0.025149717  0.019480371
    -1.870342185 16.801386625  0.020126832     0.000229027  0.059525820  0.015503931
    -1.142051312 -5.195559199 19.964709118     0.000238784 -0.000033427  0.050093344
  length of vectors
     4.425382693 16.905181972 20.661261500     0.228357579  0.061512174  0.050093924

VASP's OUTCAR for polymorph S514, relaxed in r2SCAN+D3(BJ)
  FREE ENERGIE OF THE ION-ELECTRON SYSTEM (eV)
  ---------------------------------------------------
  free  energy   TOTEN  =      -585.31528763 eV
  energy  without entropy=     -585.28629526  energy(sigma->0) =     -585.30079144
 Edisp (eV)   -2.83706
  in kB      -0.31279    -0.28237    -0.56026    -0.10667     0.04481    -0.02995
  external pressure =       -0.39 kB  Pullay stress =        0.00 kB
 VOLUME and BASIS-vectors are now :
 -----------------------------------------------------------------------------
  energy-cutoff  :      600.00
  volume of cell :      716.18
      direct lattice vectors                 reciprocal lattice vectors
     4.358932205  0.001706556  0.001778552     0.229428950 -0.041211286  0.002863240
     1.457744610  8.113946034 -0.021885812    -0.000039232  0.123192160 -0.022053186
     0.398277138  3.623543748 20.240910478    -0.000020202  0.000136825  0.049380795
  length of vectors
     4.358932902  8.243883707 20.566554182     0.233118449  0.125150521  0.049380989

VASP's OUTCAR for polymorph S514, relaxed in r2SCAN+D4
  FREE ENERGIE OF THE ION-ELECTRON SYSTEM (eV)
  ---------------------------------------------------
  free  energy   TOTEN  =      -584.70062501 eV
  energy  without entropy=     -584.67079438  energy(sigma->0) =     -584.68570970
  Edisp (eV):   -2.16920
  in kB      -0.34668    -0.25553    -0.48258     0.02072     0.02343     0.04616
  external pressure =       -0.36 kB  Pullay stress =        0.00 kB
 VOLUME and BASIS-vectors are now :
 -----------------------------------------------------------------------------
  energy-cutoff  :      600.00
  volume of cell :      730.97
      direct lattice vectors                 reciprocal lattice vectors
     4.376528380 -0.004562380 -0.002315421     0.228450966 -0.040561665  0.003107162
     1.451941202  8.176650799 -0.012485985     0.000115781  0.122245262 -0.022030735
     0.375549362  3.679200750 20.417309429     0.000025978  0.000070158  0.048964930
  length of vectors
     4.376531371  8.304571479 20.749556135     0.232044709  0.124214616  0.048964987

VASP's OUTCAR for polymorph S455, relaxed in r2SCAN+D3(BJ)
  FREE ENERGIE OF THE ION-ELECTRON SYSTEM (eV)
  ---------------------------------------------------
  free  energy   TOTEN  =      -585.32907035 eV
  energy  without entropy=     -585.30196120  energy(sigma->0) =     -585.31551577
 Edisp (eV)   -2.80628
  in kB      -1.77037    -1.48723    -1.74566     0.02438    -0.29578     0.16123
  external pressure =       -1.67 kB  Pullay stress =        0.00 kB
 VOLUME and BASIS-vectors are now :
 -----------------------------------------------------------------------------
  energy-cutoff  :      600.00
  volume of cell :      723.75
      direct lattice vectors                 reciprocal lattice vectors
     4.374204987 -0.004167626 -0.008513933     0.228688983  0.032300626  0.023240984
    -1.161126836  8.189162598  0.043966904     0.000158510  0.122018530  0.021708773
    -1.544943280 -3.590453792 20.192148914     0.000096081 -0.000252067  0.049486729
  length of vectors
     4.374215258  8.271186896 20.566990202     0.232125235  0.123934731  0.049487464

VASP's OUTCAR for polymorph S455, relaxed in r2SCAN+D4
  FREE ENERGIE OF THE ION-ELECTRON SYSTEM (eV)
  ---------------------------------------------------
  free  energy   TOTEN  =      -584.71431126 eV
  energy  without entropy=     -584.68665714  energy(sigma->0) =     -584.70048420
  Edisp (eV):   -2.17005
  in kB      -0.90995    -0.81211    -0.97644     0.03391    -0.21518     0.08688
  external pressure =       -0.90 kB  Pullay stress =        0.00 kB
 VOLUME and BASIS-vectors are now :
 -----------------------------------------------------------------------------
  energy-cutoff  :      600.00
  volume of cell :      730.55
      direct lattice vectors                 reciprocal lattice vectors
     4.379087137 -0.010034866 -0.012491819     0.228499293  0.032480378  0.023405480
    -1.173419324  8.229761187  0.035023134     0.000340487  0.121466049  0.021784339
    -1.560019361 -3.630634925 20.268232247     0.000140241 -0.000189873  0.049315076
  length of vectors
     4.379116452  8.313068550 20.649852513     0.231979995  0.123404516  0.049315641

VASP's OUTCAR for polymorph S708, relaxed in r2SCAN+D3(BJ)
  FREE ENERGIE OF THE ION-ELECTRON SYSTEM (eV)
  ---------------------------------------------------
  free  energy   TOTEN  =     -1170.37698558 eV
  energy  without entropy=    -1170.37698558  energy(sigma->0) =    -1170.37698558
 Edisp (eV)   -5.50732
  in kB      -0.24135     0.18218     0.04906    -0.17402    -0.03944     0.16084
  external pressure =       -0.00 kB  Pullay stress =        0.00 kB
 VOLUME and BASIS-vectors are now :
 -----------------------------------------------------------------------------
  energy-cutoff  :      600.00
  volume of cell :     1471.26
      direct lattice vectors                 reciprocal lattice vectors
     8.674068436  0.015275664 -0.001623377     0.115292153  0.000546590  0.037190529
    -0.072487356 13.461319100  0.026872533    -0.000124010  0.074214921  0.035734573
    -4.032089934 -6.068273236 12.588828280     0.000015132 -0.000158351  0.079364026
  length of vectors
     8.674082038 13.461541088 14.545112126     0.121143364  0.082370077  0.079364185

VASP's OUTCAR for polymorph S708, relaxed in r2SCAN+D4
  FREE ENERGIE OF THE ION-ELECTRON SYSTEM (eV)
  ---------------------------------------------------
  free  energy   TOTEN  =     -1169.18158122 eV
  energy  without entropy=    -1169.18158121  energy(sigma->0) =    -1169.18158121
  Edisp (eV):   -4.23574
  in kB      -0.91836    -0.51819    -0.74468    -0.18659    -0.05138     0.12900
  external pressure =       -0.73 kB  Pullay stress =        0.00 kB
 VOLUME and BASIS-vectors are now :
 -----------------------------------------------------------------------------
  energy-cutoff  :      600.00
  volume of cell :     1493.98
      direct lattice vectors                 reciprocal lattice vectors
     8.697661503  0.026964500 -0.005865287     0.114997123  0.000385895  0.036904103
    -0.054618442 13.506561165  0.028963007    -0.000205426  0.073961360  0.035394946
    -4.057374562 -6.092291134 12.706917125     0.000053549 -0.000168403  0.078633653
  length of vectors
     8.697705279 13.506702652 14.664380056     0.120774169  0.081994678  0.078633851

VASP's OUTCAR for HgI2, relaxed in r2SCAN+D3(BJ)
  FREE ENERGIE OF THE ION-ELECTRON SYSTEM (eV)
  ---------------------------------------------------
  free  energy   TOTEN  =      -199.77487124 eV
  energy  without entropy=     -199.77487124  energy(sigma->0) =     -199.77487124
 Edisp (eV)   -0.84253
  in kB      -0.89238    -0.89238    -0.40566     0.00000     0.00000     0.00000
  external pressure =       -0.73 kB  Pullay stress =        0.00 kB
 VOLUME and BASIS-vectors are now :
 -----------------------------------------------------------------------------
  energy-cutoff  :      600.00
  volume of cell :      245.49
      direct lattice vectors                 reciprocal lattice vectors
     4.428592486  0.000000000  0.000000000     0.225805378  0.000000000  0.000000000
     0.000000000  4.428592486  0.000000000     0.000000000  0.225805378  0.000000000
     0.000000000  0.000000000 12.517259689     0.000000000  0.000000000  0.079889690
  length of vectors
     4.428592486  4.428592486 12.517259689     0.225805378  0.225805378  0.079889690

VASP's OUTCAR for HgI2, relaxed in r2SCAN+D4
  FREE ENERGIE OF THE ION-ELECTRON SYSTEM (eV)
  ---------------------------------------------------
  free  energy   TOTEN  =      -199.60323136 eV
  energy  without entropy=     -199.60323136  energy(sigma->0) =     -199.60323136
  Edisp (eV):   -0.66446
  in kB      -0.55133    -0.55133    -0.30603     0.00000     0.00000     0.00000
  external pressure =       -0.47 kB  Pullay stress =        0.00 kB
 VOLUME and BASIS-vectors are now :
 -----------------------------------------------------------------------------
  energy-cutoff  :      600.00
  volume of cell :      247.58
      direct lattice vectors                 reciprocal lattice vectors
     4.432510790  0.000000000  0.000000000     0.225605768  0.000000000  0.000000000
     0.000000000  4.432510790  0.000000000     0.000000000  0.225605768  0.000000000
     0.000000000  0.000000000 12.601228981     0.000000000  0.000000000  0.079357339
  length of vectors
     4.432510790  4.432510790 12.601228981     0.225605768  0.225605768  0.079357339

VASP's OUTCAR for SrI2 (Pnma), relaxed in r2SCAN+D3(BJ)
  FREE ENERGIE OF THE ION-ELECTRON SYSTEM (eV)
  ---------------------------------------------------
  free  energy   TOTEN  =      -300.76987363 eV
  energy  without entropy=     -300.76987363  energy(sigma->0) =     -300.76987363
 Edisp (eV)   -1.62143
  in kB      -0.13899    -0.19620    -0.90433     0.00000    -0.00000     0.00000
  external pressure =       -0.41 kB  Pullay stress =        0.00 kB
 VOLUME and BASIS-vectors are now :
 -----------------------------------------------------------------------------
  energy-cutoff  :      600.00
  volume of cell :      511.61
      direct lattice vectors                 reciprocal lattice vectors
     0.000000000  4.904946498  0.000000000     0.000000000  0.203875822  0.000000000
     0.000000000  0.000000000  8.444416109     0.000000000  0.000000000  0.118421450
    12.351907523  0.000000000  0.000000000     0.080959155  0.000000000  0.000000000
  length of vectors
     4.904946498  8.444416109 12.351907523     0.203875822  0.118421450  0.080959155

VASP's OUTCAR for SrI2 (Pnma), relaxed in r2SCAN+D4
  FREE ENERGIE OF THE ION-ELECTRON SYSTEM (eV)
  ---------------------------------------------------
  free  energy   TOTEN  =      -300.29606540 eV
  energy  without entropy=     -300.29606540  energy(sigma->0) =     -300.29606540
  Edisp (eV):   -1.13372
  in kB      -0.16886    -0.20322    -0.90679     0.00000    -0.00000     0.00000
  external pressure =       -0.43 kB  Pullay stress =        0.00 kB
 VOLUME and BASIS-vectors are now :
 -----------------------------------------------------------------------------
  energy-cutoff  :      600.00
  volume of cell :      516.93
      direct lattice vectors                 reciprocal lattice vectors
     0.000000000  4.930215584  0.000000000     0.000000000  0.202830887  0.000000000
     0.000000000  0.000000000  8.462809346     0.000000000  0.000000000  0.118164070
    12.389350153  0.000000000  0.000000000     0.080714484  0.000000000  0.000000000
  length of vectors
     4.930215584  8.462809346 12.389350153     0.202830887  0.118164070  0.080714484

VASP's OUTCAR for Au, relaxed in r2SCAN+D3(BJ)
  FREE ENERGIE OF THE ION-ELECTRON SYSTEM (eV)
  ---------------------------------------------------
  free  energy   TOTEN  =       -50.19989119 eV
  energy  without entropy=      -50.19871727  energy(sigma->0) =      -50.19930423
 Edisp (eV)   -0.31224
  in kB      -0.07804    -0.07804    -0.07804    -0.00000     0.00000     0.00000
  external pressure =       -0.08 kB  Pullay stress =        0.00 kB
 VOLUME and BASIS-vectors are now :
 -----------------------------------------------------------------------------
  energy-cutoff  :      600.00
  volume of cell :       17.21
      direct lattice vectors                 reciprocal lattice vectors
    -0.000000000  2.049186701  2.049186701    -0.243999241  0.243999241  0.243999241
     2.049186701 -0.000000000  2.049186701     0.243999241 -0.243999241  0.243999241
     2.049186701  2.049186701  0.000000000     0.243999241  0.243999241 -0.243999241
  length of vectors
     2.897987624  2.897987624  2.897987624     0.422619083  0.422619083  0.422619083

VASP's OUTCAR for Au, relaxed in r2SCAN+D4
  FREE ENERGIE OF THE ION-ELECTRON SYSTEM (eV)
  ---------------------------------------------------
  free  energy   TOTEN  =       -50.11565614 eV
  energy  without entropy=      -50.11439979  energy(sigma->0) =      -50.11502796
  Edisp (eV):   -0.22614
  in kB       0.05294     0.05294     0.05294     0.00000    -0.00000    -0.00000
  external pressure =        0.05 kB  Pullay stress =        0.00 kB
 VOLUME and BASIS-vectors are now :
 -----------------------------------------------------------------------------
  energy-cutoff  :      600.00
  volume of cell :       17.33
      direct lattice vectors                 reciprocal lattice vectors
    -0.000000000  2.053955274  2.053955274    -0.243432759  0.243432759  0.243432759
     2.053955274 -0.000000000  2.053955274     0.243432759 -0.243432759  0.243432759
     2.053955274  2.053955274  0.000000000     0.243432759  0.243432759 -0.243432759
  length of vectors
     2.904731405  2.904731405  2.904731405     0.421637907  0.421637907  0.421637907

VASP's OUTCAR for Au, relaxed in r2SCAN+rVV10
  FREE ENERGIE OF THE ION-ELECTRON SYSTEM (eV)
  ---------------------------------------------------
  free  energy   TOTEN  =       -49.42732926 eV
  energy  without entropy=      -49.42616335  energy(sigma->0) =      -49.42674630
  in kB      -0.28777    -0.28777    -0.28777     0.00000    -0.00000    -0.00000
  external pressure =       -0.29 kB  Pullay stress =        0.00 kB
 VOLUME and BASIS-vectors are now :
 -----------------------------------------------------------------------------
  energy-cutoff  :      600.00
  volume of cell :       17.27
      direct lattice vectors                 reciprocal lattice vectors
    -0.000000000  2.051378693  2.051378693    -0.243738517  0.243738517  0.243738517
     2.051378693 -0.000000000  2.051378693     0.243738517 -0.243738517  0.243738517
     2.051378693  2.051378693  0.000000000     0.243738517  0.243738517 -0.243738517
  length of vectors
     2.901087569  2.901087569  2.901087569     0.422167495  0.422167495  0.422167495

VASP's OUTCAR for CuAuI4, relaxed in r2SCAN+D3(BJ)
  FREE ENERGIE OF THE ION-ELECTRON SYSTEM (eV)
  ---------------------------------------------------
  free  energy   TOTEN  =      -321.47952943 eV
  energy  without entropy=     -321.47944736  energy(sigma->0) =     -321.47948839
 Edisp (eV)   -1.95683
  in kB      -2.78374    -2.26112    -1.84047    -0.00000    -0.00000     0.63378
  external pressure =       -2.30 kB  Pullay stress =        0.00 kB
 VOLUME and BASIS-vectors are now :
 -----------------------------------------------------------------------------
  energy-cutoff  :      600.00
  volume of cell :      398.44
      direct lattice vectors                 reciprocal lattice vectors
    -0.000000000 -4.577222897 -0.000000000    -0.059719758 -0.218473083 -0.044542768
    -8.371299796  2.288611448 -0.001526628    -0.119457054 -0.000000000  0.007081823
    -0.616467655  2.288611448-10.398651038     0.000017538  0.000000000 -0.096167359
  length of vectors
     4.577222897  8.678502461 10.665351290     0.230826766  0.119666787  0.096167361

VASP's OUTCAR for CuAuI4, relaxed in r2SCAN+D4
  FREE ENERGIE OF THE ION-ELECTRON SYSTEM (eV)
  ---------------------------------------------------
  free  energy   TOTEN  =      -321.08856821 eV
  energy  without entropy=     -321.08846881  energy(sigma->0) =     -321.08851851
  Edisp (eV):   -1.54292
  in kB      -1.92446    -1.28041    -1.03885     0.00000    -0.00000     0.63152
  external pressure =       -1.41 kB  Pullay stress =        0.00 kB
 VOLUME and BASIS-vectors are now :
 -----------------------------------------------------------------------------
  energy-cutoff  :      600.00
  volume of cell :      404.07
      direct lattice vectors                 reciprocal lattice vectors
    -0.000000000 -4.616123742 -0.000000000    -0.059650647 -0.216631974 -0.044622696
    -8.399592793  2.308061871  0.023332083    -0.119034744 -0.000000000  0.006712741
    -0.587592639  2.308061871-10.419579354    -0.000266549  0.000000000 -0.095958133
  length of vectors
     4.616123742  8.710961662 10.688313647     0.229082511  0.119223870  0.095958503

VASP's OUTCAR for Cu2HgI4, relaxed in r2SCAN+D3(BJ)
  FREE ENERGIE OF THE ION-ELECTRON SYSTEM (eV)
  ---------------------------------------------------
  free  energy   TOTEN  =      -172.23516480 eV
  energy  without entropy=     -172.23516480  energy(sigma->0) =     -172.23516480
 Edisp (eV)   -1.09430
  in kB      -2.08732    -2.08732    -2.11189     0.00000     0.00000    -0.00000
  external pressure =       -2.10 kB  Pullay stress =        0.00 kB
 VOLUME and BASIS-vectors are now :
 -----------------------------------------------------------------------------
  energy-cutoff  :      600.00
  volume of cell :      225.72
      direct lattice vectors                 reciprocal lattice vectors
     0.000000000 -6.031675858  0.000000000     0.000000000 -0.165791403  0.080590095
    -6.031675858  0.000000000  0.000000000    -0.165791403 -0.000000000 -0.080590095
     3.015837929 -3.015837929 -6.204236412    -0.000000000 -0.000000000 -0.161180189
  length of vectors
     6.031675858  6.031675858  7.528818385     0.184340860  0.184340860  0.161180189

VASP's OUTCAR for Cu2HgI4, relaxed in r2SCAN+D4
  FREE ENERGIE OF THE ION-ELECTRON SYSTEM (eV)
  ---------------------------------------------------
  free  energy   TOTEN  =      -172.01074422 eV
  energy  without entropy=     -172.01074422  energy(sigma->0) =     -172.01074422
  Edisp (eV):   -0.85989
  in kB      -3.03445    -3.03445    -2.90926     0.00000     0.00000     0.00000
  external pressure =       -2.99 kB  Pullay stress =        0.00 kB
 VOLUME and BASIS-vectors are now :
 -----------------------------------------------------------------------------
  energy-cutoff  :      600.00
  volume of cell :      228.26
      direct lattice vectors                 reciprocal lattice vectors
    -0.000000000 -6.051742275 -0.000000000     0.000000000 -0.165241670  0.080224791
    -6.051742275  0.000000000  0.000000000    -0.165241670  0.000000000 -0.080224791
     3.025871138 -3.025871138 -6.232487423    -0.000000000  0.000000000 -0.160449582
  length of vectors
     6.051742275  6.051742275  7.560138343     0.183686762  0.183686762  0.160449582

VASP's OUTCAR for Cu2HgI4, relaxed in r2SCAN+rVV10
  FREE ENERGIE OF THE ION-ELECTRON SYSTEM (eV)
  ---------------------------------------------------
  free  energy   TOTEN  =      -168.8817463927 eV
  energy  without entropy=     -168.8817463927  energy(sigma->0) =     -168.88174639
  in kB       -2.3518735     -2.3518735     -2.2176286      0.0000000      0.0000000     -0.0000000
  external PRESSURE =      -2.3071252 kB  Pullay stress =       0.0000000 kB
 VOLUME and BASIS-vectors are now :
 -----------------------------------------------------------------------------
  energy-cutoff  :      600.00
  volume of cell :      225.47
      direct lattice vectors                 reciprocal lattice vectors
    -6.037645760  0.000000000  0.000000000    -0.165627471  0.000000000 -0.080839625
     0.000000000  6.037645760  0.000000000     0.000000000  0.165627471 -0.080839625
     3.018822880 -3.018822880 -6.185085632     0.000000000  0.000000000 -0.161679249
  length of vectors
     6.037645760  6.037645760  7.515441932     0.184302751  0.184302751  0.161679249

VASP's OUTCAR for AuI3, relaxed in r2SCAN+D3(BJ)
  FREE ENERGIE OF THE ION-ELECTRON SYSTEM (eV)
  ---------------------------------------------------
  free  energy   TOTEN  =      -996.08428200 eV
  energy  without entropy=     -996.08428200  energy(sigma->0) =     -996.08428200
 Edisp (eV)   -5.03669
  in kB       0.12580     1.53514     0.52042     0.00000     0.00000    -0.06535
  external pressure =        0.73 kB  Pullay stress =        0.00 kB
 VOLUME and BASIS-vectors are now :
 -----------------------------------------------------------------------------
  energy-cutoff  :      600.00
  volume of cell :     1202.51
      direct lattice vectors                 reciprocal lattice vectors
    -7.259733088  0.000000000 -0.004591240    -0.137778766  0.000000000  0.051634170
    -2.832858098  0.000000000 -7.559096863     0.000083684  0.000000000 -0.132322298
     0.000000000-21.917963657  0.000000000     0.000000000 -0.045624676  0.000000000
  length of vectors
     7.259734540  8.072486011 21.917963657     0.147136249  0.132322324  0.045624676

VASP's OUTCAR for AuI3, relaxed in r2SCAN+D4
  FREE ENERGIE OF THE ION-ELECTRON SYSTEM (eV)
  ---------------------------------------------------
  free  energy   TOTEN  =      -995.11235670 eV
  energy  without entropy=     -995.11235670  energy(sigma->0) =     -995.11235670
  Edisp (eV):   -3.97649
  in kB       0.16472     0.44990     0.24928     0.00000     0.00000    -0.01702
  external pressure =        0.29 kB  Pullay stress =        0.00 kB
 VOLUME and BASIS-vectors are now :
 -----------------------------------------------------------------------------
  energy-cutoff  :      600.00
  volume of cell :     1223.62
      direct lattice vectors                 reciprocal lattice vectors
    -7.272296884  0.000000000 -0.002785726    -0.137527687  0.000000000  0.051034621
    -2.835885971  0.000000000 -7.642122697     0.000050132  0.000000000 -0.130872299
     0.000000000-22.020216721  0.000000000     0.000000000 -0.045412814  0.000000000
  length of vectors
     7.272297417  8.151336612 22.020216721     0.146691504  0.130872309  0.045412814

VASP's OUTCAR for AuI3, relaxed in r2SCAN+rVV10
  FREE ENERGIE OF THE ION-ELECTRON SYSTEM (eV)
  ---------------------------------------------------
  free  energy   TOTEN  =      -981.2621908484 eV
  energy  without entropy=     -981.2621908484  energy(sigma->0) =     -981.26219085
  in kB       -0.7783492      0.1217247     -0.5167401      0.0000000      0.0000000     -0.0052314
  external PRESSURE =      -0.3911215 kB  Pullay stress =       0.0000000 kB
 VOLUME and BASIS-vectors are now :
 -----------------------------------------------------------------------------
  energy-cutoff  :      600.00
  volume of cell :     1195.15
      direct lattice vectors                 reciprocal lattice vectors
    -7.254748039  0.000000000  0.010042675    -0.137768594  0.000000000  0.052133717
    -2.836551558  0.000000000 -7.495872942    -0.000184577  0.000000000 -0.133336897
     0.000000000-21.966049723  0.000000000     0.000000000 -0.045524799  0.000000000
  length of vectors
     7.254754990  8.014620135 21.966049723     0.147302783  0.133337025  0.045524799

VASP's OUTCAR for I, relaxed in r2SCAN+D3(BJ)
  FREE ENERGIE OF THE ION-ELECTRON SYSTEM (eV)
  ---------------------------------------------------
  free  energy   TOTEN  =       -98.80497244 eV
  energy  without entropy=      -98.80497244  energy(sigma->0) =      -98.80497244
 Edisp (eV)   -0.59128
  in kB      -0.00054    -0.04780    -0.86647     0.00000     0.00000     0.00000
  external pressure =       -0.30 kB  Pullay stress =        0.00 kB
 VOLUME and BASIS-vectors are now :
 -----------------------------------------------------------------------------
  energy-cutoff  :      600.00
  volume of cell :      166.64
      direct lattice vectors                 reciprocal lattice vectors
     3.726699890 -2.275944233  0.000000000     0.134166961 -0.219689038  0.000000000
     3.726699890  2.275944233  0.000000000     0.134166961  0.219689038 -0.000000000
     0.000000000  0.000000000  9.823224946    -0.000000000  0.000000000  0.101799562
  length of vectors
     4.366716641  4.366716641  9.823224946     0.257418040  0.257418040  0.101799562

VASP's OUTCAR for I, relaxed in r2SCAN+D4
  FREE ENERGIE OF THE ION-ELECTRON SYSTEM (eV)
  ---------------------------------------------------
  free  energy   TOTEN  =       -98.69805007 eV
  energy  without entropy=      -98.69805007  energy(sigma->0) =      -98.69805007
  Edisp (eV):   -0.47808
  in kB       0.06245    -0.05155    -0.73233     0.00000    -0.00000     0.00000
  external pressure =       -0.24 kB  Pullay stress =        0.00 kB
 VOLUME and BASIS-vectors are now :
 -----------------------------------------------------------------------------
  energy-cutoff  :      600.00
  volume of cell :      168.64
      direct lattice vectors                 reciprocal lattice vectors
     3.754381870 -2.284445364  0.000000000     0.133177715 -0.218871507  0.000000000
     3.754381870  2.284445364  0.000000000     0.133177715  0.218871507 -0.000000000
     0.000000000  0.000000000  9.831236740    -0.000000000  0.000000000  0.101716603
  length of vectors
     4.394778020  4.394778020  9.831236740     0.256205075  0.256205075  0.101716603

VASP's OUTCAR for I, relaxed in r2SCAN+rVV10
  FREE ENERGIE OF THE ION-ELECTRON SYSTEM (eV)
  ---------------------------------------------------
  free  energy   TOTEN  =       -97.3752098166 eV
  energy  without entropy=      -97.3752098166  energy(sigma->0) =      -97.37520982
  in kB       -0.2904574     -0.8973611     -0.9420773      0.0000000     -0.0000000      0.0000000
  external PRESSURE =      -0.7099653 kB  Pullay stress =       0.0000000 kB
 VOLUME and BASIS-vectors are now :
 -----------------------------------------------------------------------------
  energy-cutoff  :      600.00
  volume of cell :      164.43
      direct lattice vectors                 reciprocal lattice vectors
     3.685445700 -2.285140766  0.000000000     0.135668801 -0.218804901  0.000000000
     3.685445700  2.285140766  0.000000000     0.135668801  0.218804901  0.000000000
     0.000000000  0.000000000  9.762366879     0.000000000  0.000000000  0.102434175
  length of vectors
     4.336401542  4.336401542  9.762366879     0.257452148  0.257452148  0.102434175

VASP's OUTCAR for CuI, relaxed in r2SCAN+D3(BJ)
  FREE ENERGIE OF THE ION-ELECTRON SYSTEM (eV)
  ---------------------------------------------------
  free  energy   TOTEN  =      -144.63034904 eV
  energy  without entropy=     -144.63034904  energy(sigma->0) =     -144.63034904
 Edisp (eV)   -1.38459
  in kB      -5.57078    -5.57078    -5.04354    -0.00000     0.00000     0.00000
  external pressure =       -5.40 kB  Pullay stress =        0.00 kB
 VOLUME and BASIS-vectors are now :
 -----------------------------------------------------------------------------
  energy-cutoff  :      600.00
  volume of cell :      209.69
      direct lattice vectors                 reciprocal lattice vectors
     4.101773764 -0.000000000  0.000000000     0.243796966  0.140756244 -0.000000000
    -2.050886882  3.552240281  0.000000000     0.000000000  0.281512488 -0.000000000
     0.000000000  0.000000000 14.391079207    -0.000000000 -0.000000000  0.069487492
  length of vectors
     4.101773764  4.101773764 14.391079207     0.281512488  0.281512488  0.069487492

VASP's OUTCAR for CuI, relaxed in r2SCAN+D4
  FREE ENERGIE OF THE ION-ELECTRON SYSTEM (eV)
  ---------------------------------------------------
  free  energy   TOTEN  =      -144.33191085 eV
  energy  without entropy=     -144.33191085  energy(sigma->0) =     -144.33191085
  Edisp (eV):   -1.07018
  in kB      -5.47812    -5.47812    -4.87952    -0.00000     0.00000     0.00000
  external pressure =       -5.28 kB  Pullay stress =        0.00 kB
 VOLUME and BASIS-vectors are now :
 -----------------------------------------------------------------------------
  energy-cutoff  :      600.00
  volume of cell :      212.95
      direct lattice vectors                 reciprocal lattice vectors
     4.114666396 -0.000000000  0.000000000     0.243033068  0.140315207  0.000000000
    -2.057333198  3.563405627  0.000000000     0.000000000  0.280630415  0.000000000
     0.000000000  0.000000000 14.523662997     0.000000000  0.000000000  0.068853154
  length of vectors
     4.114666396  4.114666396 14.523662997     0.280630415  0.280630415  0.068853154

VASP's OUTCAR for CuI, relaxed in r2SCAN+rVV10
  FREE ENERGIE OF THE ION-ELECTRON SYSTEM (eV)
  ---------------------------------------------------
  free  energy   TOTEN  =      -140.9853169598 eV
  energy  without entropy=     -140.9853169598  energy(sigma->0) =     -140.98531696
  in kB       -5.1110841     -5.1110841     -4.6376244      0.0000000      0.0000000      0.0000000
  external PRESSURE =      -4.9532642 kB  Pullay stress =       0.0000000 kB
 VOLUME and BASIS-vectors are now :
 -----------------------------------------------------------------------------
  energy-cutoff  :      600.00
  volume of cell :      210.12
      direct lattice vectors                 reciprocal lattice vectors
     4.104127869  0.000000000  0.000000000     0.243657126  0.140675507  0.000000000
    -2.052063934  3.554278995  0.000000000    -0.000000000  0.281351014  0.000000000
     0.000000000  0.000000000 14.404535165     0.000000000  0.000000000  0.069422580
  length of vectors
     4.104127869  4.104127869 14.404535165     0.281351014  0.281351014  0.069422580

VASP's OUTCAR for I2 gas, relaxed in r2SCAN+D3(BJ)
  FREE ENERGIE OF THE ION-ELECTRON SYSTEM (eV)
  ---------------------------------------------------
  free  energy   TOTEN  =       -48.65975837 eV
  energy  without entropy=      -48.65975837  energy(sigma->0) =      -48.65975837
 Edisp (eV)   -0.01317
  in kB      -0.01304    -0.01306    -0.01501    -0.00027    -0.00021     0.00012
  external pressure =       -0.01 kB  Pullay stress =        0.00 kB
 VOLUME and BASIS-vectors are now :
 -----------------------------------------------------------------------------
  energy-cutoff  :      600.00
  volume of cell :     2071.44
      direct lattice vectors                 reciprocal lattice vectors
    12.469020000 -0.000000000 -0.000000000     0.080198765 -0.000000000 -0.000000000
     0.000000000 12.661640000 -0.000000000     0.000000000  0.078978710 -0.000000000
     0.000000000  0.000000000 13.120460000     0.000000000  0.000000000  0.076216840
  length of vectors
    12.469020000 12.661640000 13.120460000     0.080198765  0.078978710  0.076216840

VASP's OUTCAR for I2 gas, relaxed in r2SCAN+D4
  FREE ENERGIE OF THE ION-ELECTRON SYSTEM (eV)
  ---------------------------------------------------
  free  energy   TOTEN  =       -48.65735192 eV
  energy  without entropy=      -48.65735192  energy(sigma->0) =      -48.65735192
  Edisp (eV):   -0.01076
  in kB      -0.01305    -0.01310    -0.01515    -0.00030    -0.00028     0.00016
  external pressure =       -0.01 kB  Pullay stress =        0.00 kB
 VOLUME and BASIS-vectors are now :
 -----------------------------------------------------------------------------
  energy-cutoff  :      600.00
  volume of cell :     2071.44
      direct lattice vectors                 reciprocal lattice vectors
    12.469020000 -0.000000000 -0.000000000     0.080198765 -0.000000000 -0.000000000
     0.000000000 12.661640000 -0.000000000     0.000000000  0.078978710 -0.000000000
     0.000000000  0.000000000 13.120460000     0.000000000  0.000000000  0.076216840
  length of vectors
    12.469020000 12.661640000 13.120460000     0.080198765  0.078978710  0.076216840

VASP's OUTCAR for I2 gas, relaxed in r2SCAN+rVV10
  FREE ENERGIE OF THE ION-ELECTRON SYSTEM (eV)
  ---------------------------------------------------
  free  energy   TOTEN  =       -47.9032940774 eV
  energy  without entropy=      -47.9032940774  energy(sigma->0) =      -47.90329408
  in kB       -0.0128355     -0.0129833     -0.0153258     -0.0000856      0.0002359     -0.0001683
  external PRESSURE =      -0.0137148 kB  Pullay stress =       0.0000000 kB
 VOLUME and BASIS-vectors are now :
 -----------------------------------------------------------------------------
  energy-cutoff  :      600.00
  volume of cell :     2071.44
      direct lattice vectors                 reciprocal lattice vectors
    12.469020000  0.000000000  0.000000000     0.080198765 -0.000000000 -0.000000000
     0.000000000 12.661640000 -0.000000000     0.000000000  0.078978710 -0.000000000
     0.000000000  0.000000000 13.120460000     0.000000000  0.000000000  0.076216840
  length of vectors
    12.469020000 12.661640000 13.120460000     0.080198765  0.078978710  0.076216840

VASP's OUTCAR for SrI2 (Pbca), relaxed in r2SCAN+D3(BJ)
  FREE ENERGIE OF THE ION-ELECTRON SYSTEM (eV)
  ---------------------------------------------------
  free  energy   TOTEN  =      -601.42898402 eV
  energy  without entropy=     -601.42898402  energy(sigma->0) =     -601.42898402
 Edisp (eV)   -3.34479
  in kB      -0.67266    -0.11376     0.04796     0.00000     0.00000     0.00000
  external pressure =       -0.25 kB  Pullay stress =        0.00 kB
 VOLUME and BASIS-vectors are now :
 -----------------------------------------------------------------------------
  energy-cutoff  :      600.00
  volume of cell :      996.15
      direct lattice vectors                 reciprocal lattice vectors
    -7.923034632  0.000000000  0.000000000    -0.126214266  0.000000000  0.000000000
     0.000000000  0.000000000 -8.260932667     0.000000000  0.000000000 -0.121051707
     0.000000000-15.219575500  0.000000000     0.000000000 -0.065704855  0.000000000
  length of vectors
     7.923034632  8.260932667 15.219575500     0.126214266  0.121051707  0.065704855

VASP's OUTCAR for SrI2 (Pbca), relaxed in r2SCAN+D4
  FREE ENERGIE OF THE ION-ELECTRON SYSTEM (eV)
  ---------------------------------------------------
  free  energy   TOTEN  =      -600.44501242 eV
  energy  without entropy=     -600.44501242  energy(sigma->0) =     -600.44501242
  Edisp (eV):   -2.33367
  in kB      -0.75965    -0.21421    -0.06529     0.00000     0.00000     0.00000
  external pressure =       -0.35 kB  Pullay stress =        0.00 kB
 VOLUME and BASIS-vectors are now :
 -----------------------------------------------------------------------------
  energy-cutoff  :      600.00
  volume of cell :     1005.96
      direct lattice vectors                 reciprocal lattice vectors
    -7.948522599  0.000000000  0.000000000    -0.125809544  0.000000000  0.000000000
     0.000000000  0.000000000 -8.271422979     0.000000000  0.000000000 -0.120898182
     0.000000000-15.300736987  0.000000000     0.000000000 -0.065356329  0.000000000
  length of vectors
     7.948522599  8.271422979 15.300736987     0.125809544  0.120898182  0.065356329

VASP's OUTCAR for SrI2 (Pbca), relaxed in r2SCAN+rVV10
  FREE ENERGIE OF THE ION-ELECTRON SYSTEM (eV)
  ---------------------------------------------------
  free  energy   TOTEN  =      -592.4485856346 eV
  energy  without entropy=     -592.4485856346  energy(sigma->0) =     -592.44858563
  in kB       -0.7901125     -0.3869077     -0.2863712      0.0000000      0.0000000     -0.0000000
  external PRESSURE =      -0.4877972 kB  Pullay stress =       0.0000000 kB
 VOLUME and BASIS-vectors are now :
 -----------------------------------------------------------------------------
  energy-cutoff  :      600.00
  volume of cell :      992.88
      direct lattice vectors                 reciprocal lattice vectors
    -7.916579594  0.000000000  0.000000000    -0.126317179  0.000000000  0.000000000
     0.000000000  0.000000000 -8.282715102     0.000000000  0.000000000 -0.120733357
     0.000000000-15.142176142  0.000000000     0.000000000 -0.066040706  0.000000000
  length of vectors
     7.916579594  8.282715102 15.142176142     0.126317179  0.120733357  0.066040706

VASP's OUTCAR for HgI2 gas, relaxed in r2SCAN+D3(BJ)
  FREE ENERGIE OF THE ION-ELECTRON SYSTEM (eV)
  ---------------------------------------------------
  free  energy   TOTEN  =       -99.02154104 eV
  energy  without entropy=      -99.02154104  energy(sigma->0) =      -99.02154104
 Edisp (eV)   -0.02997
  in kB      -0.00511    -0.00523    -0.00489    -0.00133    -0.00155     0.00118
  external pressure =       -0.01 kB  Pullay stress =        0.00 kB
 VOLUME and BASIS-vectors are now :
 -----------------------------------------------------------------------------
  energy-cutoff  :      600.00
  volume of cell :     2863.75
      direct lattice vectors                 reciprocal lattice vectors
    13.575570000  0.000000000  0.000000000     0.073661732 -0.000000000 -0.000000000
     0.000000000 14.366480000  0.000000000     0.000000000  0.069606473 -0.000000000
     0.000000000  0.000000000 14.683420000     0.000000000 -0.000000000  0.068104025
  length of vectors
    13.575570000 14.366480000 14.683420000     0.073661732  0.069606473  0.068104025

VASP's OUTCAR for HgI2 gas, relaxed in r2SCAN+D4
  FREE ENERGIE OF THE ION-ELECTRON SYSTEM (eV)
  ---------------------------------------------------
  free  energy   TOTEN  =       -99.01502007 eV
  energy  without entropy=      -99.01502007  energy(sigma->0) =      -99.01502007
  Edisp (eV):   -0.02344
  in kB      -0.00610    -0.00619    -0.00571    -0.00138    -0.00165     0.00119
  external pressure =       -0.01 kB  Pullay stress =        0.00 kB
 VOLUME and BASIS-vectors are now :
 -----------------------------------------------------------------------------
  energy-cutoff  :      600.00
  volume of cell :     2863.75
      direct lattice vectors                 reciprocal lattice vectors
    13.575570000  0.000000000  0.000000000     0.073661732 -0.000000000 -0.000000000
     0.000000000 14.366480000  0.000000000     0.000000000  0.069606473 -0.000000000
     0.000000000  0.000000000 14.683420000     0.000000000 -0.000000000  0.068104025
  length of vectors
    13.575570000 14.366480000 14.683420000     0.073661732  0.069606473  0.068104025

VASP's OUTCAR for HgI2 gas, relaxed in r2SCAN+rVV10
  FREE ENERGIE OF THE ION-ELECTRON SYSTEM (eV)
  ---------------------------------------------------
  free  energy   TOTEN  =       -97.4444435554 eV
  energy  without entropy=      -97.4444435554  energy(sigma->0) =      -97.44444356
  in kB       -0.0062540     -0.0065678     -0.0060767     -0.0009020     -0.0010226      0.0007731
  external PRESSURE =      -0.0062995 kB  Pullay stress =       0.0000000 kB
 VOLUME and BASIS-vectors are now :
 -----------------------------------------------------------------------------
  energy-cutoff  :      600.00
  volume of cell :     2863.75
      direct lattice vectors                 reciprocal lattice vectors
    13.575570000  0.000000000  0.000000000     0.073661732 -0.000000000 -0.000000000
     0.000000000 14.366480000  0.000000000     0.000000000  0.069606473 -0.000000000
     0.000000000  0.000000000 14.683420000     0.000000000 -0.000000000  0.068104025
  length of vectors
    13.575570000 14.366480000 14.683420000     0.073661732  0.069606473  0.068104025
